# A swap for S14: RbCu2BO3

Its self-consistent runs, the preliminary ones and those for corrections included. Energies and band edges depend on the cutoff and k-points, and different programs and functionals share no zero. A gap that is reported also takes in k-points off these meshes
| Program | Functional | Cutoff (eV) | Cell | Å³/atom | k-points | Energy (eV) | Band edges on its mesh (eV) | Pressure (GPa) | Largest force (eV/Å) |
| --- | --- | --- | --- | --- | --- | --- | --- | --- | --- |
| Our DFT code | r2scan+rvv10 | 500 | Rb4Cu8B4O12 | 14.742 | 10 | −73603.73103 | 7.2801 9.1844 | −0.243 | 0.0737 |
| Our DFT code | r2scan+rvv10 | 500 | Rb4Cu8B4O12 | 14.613 | 10 | −73603.73497 | 7.3901 9.3067 | 0.002 | 0.0093 |
| Our DFT code | r2scan+rvv10 | 500 | Rb4Cu8B4O12 | 14.613 | 28 | −73603.73491 | 7.3901 9.3067 | 0.002 | 0.0093 |
| Our DFT code | r2scan+rvv10 | 500 | Rb12Cu24B12O36 | 14.613 | 4 | −220809.91283 | 7.3717 8.6573 | 0.162 | 0.0180 |
| Our DFT code | r2scan+rvv10 (spin) | 500 | Rb12Cu24B12O36 | 14.613 | 4 | −220809.91283 | 7.3717 8.6573 | 0.162 | 0.0180 |
| Our DFT code | r2scan+rvv10 | 500 | Rb12Cu24B12O36 | 14.613 | 4 | −220809.84954 | 7.4042 9.2303 | 0.385 | 0.0112 |
| Our DFT code | r2scan+rvv10 (spin) | 500 | Rb12Cu24B12O36 | 14.613 | 4 | −220809.84954 | 7.4042 9.2303 | 0.385 | 0.0112 |
| Our DFT code | r2scan+rvv10 | 500 | Rb12Cu24B12O36 | 14.613 | 4 | −220809.33367 | 7.3255 9.1721 | 0.113 | 0.0113 |
| Our DFT code | r2scan+rvv10 (spin) | 500 | Rb12Cu24B12O36 | 14.613 | 4 | −220809.33367 | 7.3255 9.1721 | 0.113 | 0.0113 |
| Our DFT code | r2scan+rvv10 | 500 | Rb4Cu8B4O12 | 14.613 | 20 | −73603.73492 | 7.3902 9.3067 | 0.001 | 0.0094 |
| Our DFT code | r2scan+rvv10 | 500 | Rb4Cu8B4O12 | 14.613 | 10 | −73603.73497 | 7.3901 9.3067 |  |  |
| Our DFT code | r2scan+rvv10 | 500 | Rb4Cu8B4O12 | 14.613 | 10 | −73603.73494 | 7.3901 9.3067 | 0.001 | 0.0094 |
| Our DFT code | r2scan+rvv10 | 500 | Rb12Cu24B12O36 | 14.613 | 10 | −220809.91283 | 7.3717 8.6573 | 0.162 | 0.0180 |
| Our DFT code | r2scan+rvv10 | 500 | Rb12Cu24B12O36 | 14.613 | 10 | −220809.84953 | 7.4042 9.2303 | 0.385 | 0.0112 |
| Our DFT code | r2scan+rvv10 | 500 | Rb12Cu24B12O36 | 14.613 | 4 | −220811.20436 | 7.3870 9.3051 | −0.006 | 0.0194 |
| Our DFT code | r2scan+rvv10 | 500 | Rb12Cu24B12O36 | 14.613 | 10 | −220811.20429 | 7.3871 9.3051 | −0.006 | 0.0194 |
